# A search for the easiest hydrolysis for F1-1: K2Ca2Ge3F18

Its self-consistent runs, the preliminary ones and those for corrections included. Energies and band edges depend on the cutoff and k-points, and different programs and functionals share no zero
| Program | Functional | Cutoff (eV) | Cell | Å³/atom | k-points | Energy (eV) | Pressure (GPa) | Largest force (eV/Å) |
| --- | --- | --- | --- | --- | --- | --- | --- | --- |
| VASP | r2scan+rvv10 (spin) | 500 | Ca1F6Ge1 | 13.878 | 10 | −68.59895 |  | 0.1273 |
| VASP | r2scan+rvv10 | 600 | Ca1F6Ge1 | 13.299 | 6 | −68.59001 | 0.044 | 0.0072 |
| VASP | r2scan+rvv10 | 600 | Ca1F6Ge1 | 13.299 | 40 | −68.59061 | 0.061 | 0.0076 |
| VASP | r2scan+rvv10 (spin) | 500 | K2Ge1F6 | 13.944 | 12 | −73.98475 |  | 0.0758 |
| VASP | r2scan+rvv10 | 600 | K2Ge1F6 | 13.527 | 10 | −73.98352 | 0.031 | 0.0062 |
| VASP | r2scan+rvv10 | 600 | K2Ge1F6 | 13.527 | 27 | −73.98304 | 0.063 | 0.0064 |
| VASP | r2scan+rvv10 | 600 | O1H2 | 650.000 | 1 | −15.06426 | −0.002 | 0.0012 |
| VASP | r2scan+rvv10 | 600 | O1H2 | 650.000 | 1 | −15.06427 | −0.002 | 0.0012 |
| VASP | r2scan+rvv10 | 600 | F1H1 | 975.000 | 1 | −9.02222 | 0.001 | 0.0003 |
| VASP | r2scan+rvv10 | 600 | F1H1 | 975.000 | 1 | −9.02222 | 0.001 | 0.0004 |
| VASP | r2scan+rvv10 (spin) | 500 | Ge2O4 | 9.317 | 24 | −61.27382 |  | 0.2154 |
| VASP | r2scan+rvv10 | 600 | Ge2O4 | 9.285 | 16 | −61.29690 | −0.192 | 0.0018 |
| VASP | r2scan+rvv10 | 600 | Ge2O4 | 9.285 | 72 | −61.30058 | 0.059 | 0.0069 |
| VASP | r2scan+rvv10 (spin) | 500 | Ca2H4F8 | 10.550 | 12 | −99.16898 |  | 0.0761 |
| VASP | r2scan+rvv10 | 600 | Ca2H4F8 | 10.322 | 8 | −99.15616 | 0.039 | 0.0019 |
| VASP | r2scan+rvv10 | 600 | Ca2H4F8 | 10.322 | 37 | −99.15601 | −0.039 | 0.0019 |
| VASP | r2scan+rvv10 (spin) | 500 | K4Ge2F12 | 14.406 | 8 | −147.86744 |  | 0.0738 |
| VASP | r2scan+rvv10 | 600 | K4Ge2F12 | 13.961 | 6 | −147.85639 | −0.001 | 0.0059 |
| VASP | r2scan+rvv10 | 600 | K4Ge2F12 | 13.961 | 18 | −147.85622 | −0.029 | 0.0060 |
| VASP | r2scan+rvv10 (spin) | 500 | K2H8F10 | 12.089 | 6 | −112.07306 |  | 0.2181 |
| VASP | r2scan+rvv10 | 600 | K2H8F10 | 11.884 | 5 | −112.18401 | −0.007 | 0.0113 |
| VASP | r2scan+rvv10 | 600 | K2H8F10 | 11.886 | 5 | −112.18415 | 0.009 | 0.0024 |
| VASP | r2scan+rvv10 | 600 | K2H8F10 | 11.886 | 21 | −112.18412 | −0.089 | 0.0021 |
